# A search for the first reaction for S1: LiGaPdI4

Its self-consistent runs, the preliminary ones and those for corrections included. Energies and band edges depend on the cutoff and k-points, and different programs and functionals share no zero
| Program | Functional | Cutoff (eV) | Cell | Å³/atom | k-points | Energy (eV) | Pressure (GPa) | Largest force (eV/Å) |
| --- | --- | --- | --- | --- | --- | --- | --- | --- |
| VASP | r2scan+rvv10 (spin) | 500 | Ga4Pd8 | 14.585 | 12 | −220.20502 |  | 0.1145 |
| VASP | r2scan+rvv10 | 600 | Ga4Pd8 | 14.441 | 16 | −220.30034 | 0.067 | 0.0079 |
| VASP | r2scan+rvv10 (spin) | 500 | Ga4Pd8 | 14.441 | 36 | −220.22073 |  | 0.0338 |
| VASP | r2scan+rvv10 | 500 | Ga4Pd8 | 14.441 | 36 | −220.22073 |  | 0.0338 |
| VASP | r2scan+rvv10 | 600 | Ga4Pd8 | 14.441 | 60 | −220.30290 | −0.013 | 0.0335 |
| VASP | r2scan+rvv10 (spin) | 500 | Li1I1 | 26.575 | 10 | −31.13830 |  | 0.0000 |
| VASP | r2scan+rvv10 | 600 | Li1I1 | 26.802 | 8 | −31.13117 | −0.007 | 0.0000 |
| VASP | r2scan+rvv10 | 600 | Li1I1 | 26.802 | 20 | −31.14551 | −0.154 | 0.0000 |
| VASP | r2scan+rvv10 (spin) | 500 | Li4Ga4I16 | 39.202 | 5 | −469.68054 |  | 0.0755 |
| VASP | r2scan+rvv10 | 600 | Li4Ga4I16 | 36.425 | 3 | −469.87655 | −0.031 | 0.0133 |
| VASP | r2scan+rvv10 | 600 | Li4Ga4I16 | 36.425 | 11 | −469.93204 | −0.075 | 0.0184 |
| VASP | r2scan+rvv10 (spin) | 500 | Li4Al4I16 | 38.999 | 5 | −455.87481 |  | 0.0542 |
| VASP | r2scan+rvv10 | 600 | Li4Al4I16 | 36.610 | 3 | −456.00874 | −0.029 | 0.0180 |
| VASP | r2scan+rvv10 | 600 | Li4Al4I16 | 36.610 | 11 | −456.04929 | −0.054 | 0.0178 |
